# A shear to the peak of the stress for F1-1: CoRe6Au

Its self-consistent runs, the preliminary ones and those for corrections included. Energies and band edges depend on the cutoff and k-points, and different programs and functionals share no zero
| Program | Functional | Cutoff (eV) | Cell | Å³/atom | k-points | Energy (eV) | Pressure (GPa) | Largest force (eV/Å) |
| --- | --- | --- | --- | --- | --- | --- | --- | --- |
| Our DFT code | r2scan+rvv10 | 500 | Re12Co2Au2 | 14.167 | 42 | −167117.54725 | 0.014 | 0.0066 |
| Our DFT code | r2scan+rvv10 | 500 | Re12Co2Au2 | 14.167 | 80 | −167117.54060 | 0.052 | 0.0415 |
| Our DFT code | r2scan+rvv10 | 500 | Re12Co2Au2 | 14.167 | 108 | −167117.53049 | 0.090 | 0.0006 |
| Our DFT code | r2scan+rvv10 | 500 | Re12Co2Au2 | 14.308 | 108 | −167117.49073 | −3.178 | 0.0019 |
| Our DFT code | r2scan+rvv10 | 500 | Re12Co2Au2 | 14.308 | 108 | −167117.49292 | −3.048 | 0.0005 |
| Our DFT code | r2scan+rvv10 | 500 | Re12Co2Au2 | 14.308 | 108 | −167117.48191 | −3.526 | 0.0005 |
| Our DFT code | r2scan+rvv10 | 500 | Re12Co2Au2 | 14.170 | 108 | −167117.53051 | −0.008 | 0.0019 |
| Our DFT code | r2scan+rvv10 | 500 | Re12Co2Au2 | 14.181 | 108 | −167117.22273 | 0.219 | 0.0007 |
| Our DFT code | r2scan+rvv10 | 500 | Re12Co2Au2 | 14.191 | 108 | −167117.22302 | −0.057 | 0.0020 |
| Our DFT code | r2scan+rvv10 | 500 | Re12Co2Au2 | 14.189 | 108 | −167117.22306 | −0.004 | 0.0019 |
| Our DFT code | r2scan+rvv10 | 500 | Re12Co2Au2 | 14.213 | 108 | −167116.30924 | 0.832 | 0.0069 |
| Our DFT code | r2scan+rvv10 | 500 | Re12Co2Au2 | 14.246 | 108 | −167116.30977 | −0.033 | 0.0020 |
| Our DFT code | r2scan+rvv10 | 500 | Re12Co2Au2 | 14.303 | 108 | −167115.01995 | 0.568 | 0.0059 |
| Our DFT code | r2scan+rvv10 | 500 | Re12Co2Au2 | 14.325 | 108 | −167115.01497 | 0.040 | 0.0069 |
| Our DFT code | r2scan+rvv10 | 500 | Re12Co2Au2 | 14.403 | 108 | −167113.66647 | 0.277 | 0.0047 |
| Our DFT code | r2scan+rvv10 | 500 | Re12Co2Au2 | 14.421 | 108 | −167113.66113 | 0.009 | 0.0069 |
| Our DFT code | r2scan+rvv10 | 500 | Re12Co2Au2 | 14.428 | 108 | −167113.65819 | −0.035 | 0.0040 |
| Our DFT code | r2scan+rvv10 | 500 | Re12Co2Au2 | 14.286 | 108 | −167115.69199 | −0.071 | 0.0099 |
| Our DFT code | r2scan+rvv10 | 500 | Re12Co2Au2 | 14.377 | 108 | −167114.31674 | 0.006 | 0.0043 |
| Our DFT code | r2scan+rvv10 | 500 | Re12Co2Au2 | 14.306 | 108 | −167115.35845 | −0.029 | 0.0054 |
